# A search for the voltage window for F1-1: Rb3Li2Tl2Ag2Sb9O27

Its self-consistent runs, the preliminary ones and those for corrections included. Energies and band edges depend on the cutoff and k-points, and different programs and functionals share no zero
| Program | Functional | Cutoff (eV) | Cell | Å³/atom | k-points | Energy (eV) | Pressure (GPa) | Largest force (eV/Å) |
| --- | --- | --- | --- | --- | --- | --- | --- | --- |
| VASP | r2scan+rvv10 (spin) | 500 | Li4Sb4O12 | 10.848 | 10 | −224.69783 |  | 0.0241 |
| VASP | r2scan+rvv10 | 600 | Li4Sb4O12 | 10.734 | 8 | −224.71576 | 0.009 | 0.0071 |
| VASP | r2scan+rvv10 | 600 | Li4Sb4O12 | 10.734 | 24 | −224.71937 | 0.138 | 0.0096 |
| VASP | r2scan+rvv10 (spin) | 500 | Rb2Sb2O6 | 16.749 | 8 | −134.83339 |  | 0.0420 |
| VASP | r2scan+rvv10 | 600 | Rb2Sb2O6 | 16.376 | 5 | −134.85540 | 0.080 | 0.0120 |
| VASP | r2scan+rvv10 | 600 | Rb2Sb2O6 | 16.376 | 35 | −134.85615 | 0.088 | 0.0104 |
| VASP | r2scan+rvv10 (spin) | 500 | Rb4Sb8O22 | 15.872 | 6 | −451.38309 |  | 0.0727 |
| VASP | r2scan+rvv10 | 600 | Rb4Sb8O22 | 15.664 | 4 | −451.41830 | 0.104 | 0.0286 |
| VASP | r2scan+rvv10 | 600 | Rb4Sb8O22 | 15.664 | 17 | −451.42134 | 0.107 | 0.0163 |
| VASP | r2scan+rvv10 (spin) | 500 | Tl4Sb4O16 | 12.644 | 8 | −435.24542 |  | 0.0970 |
| VASP | r2scan+rvv10 | 600 | Tl4Sb4O16 | 12.521 | 8 | −435.26666 | 0.024 | 0.0085 |
| VASP | r2scan+rvv10 | 600 | Tl4Sb4O16 | 12.521 | 25 | −435.28038 | 0.013 | 0.0082 |
| VASP | r2scan+rvv10 (spin) | 500 | Tl2Sb2O6 | 18.069 | 8 | −204.62091 |  | 0.0564 |
| VASP | r2scan+rvv10 | 600 | Tl2Sb2O6 | 17.316 | 5 | −204.64824 | 0.068 | 0.0053 |
| VASP | r2scan+rvv10 | 600 | Tl2Sb2O6 | 17.316 | 35 | −204.64903 | 0.048 | 0.0064 |
| VASP | r2scan+rvv10 (spin) | 500 | O8Sb4Tl4 | 21.134 | 8 | −377.29358 |  | 0.0778 |
| VASP | r2scan+rvv10 | 600 | O8Sb4Tl4 | 19.842 | 5 | −377.34311 | 0.072 | 0.0124 |
| VASP | r2scan+rvv10 | 600 | O8Sb4Tl4 | 19.842 | 22 | −377.37911 | 0.045 | 0.0434 |
| VASP | r2scan+rvv10 (spin) | 500 | Tl20Sb4O20 | 20.562 | 4 | −1315.48102 |  | 0.1013 |
| VASP | r2scan+rvv10 | 600 | Tl20Sb4O20 | 19.463 | 3 | −1315.73524 | 0.057 | 0.0079 |
| VASP | r2scan+rvv10 | 600 | Tl20Sb4O20 | 19.463 | 12 | −1315.73402 | 0.039 | 0.0294 |
| VASP | r2scan+rvv10 (spin) | 500 | Ag4Sb4O12 | 13.680 | 3 | −269.12953 |  | 0.0133 |
| VASP | r2scan+rvv10 | 600 | Ag4Sb4O12 | 13.515 | 3 | −269.21688 | −0.019 | 0.0039 |
| VASP | r2scan+rvv10 | 600 | Ag4Sb4O12 | 13.515 | 8 | −269.22079 | 0.010 | 0.0029 |
| VASP | r2scan+rvv10 | 600 | Ag4Sb4O12 | 13.515 | 8 | −269.22079 | −0.011 | 0.0038 |
